# Thermal expansion and heat capacity: PtPb3Cl10, polymorph S12

The nominal charges in PtPb3Cl10 are Pt +4, Pb +2 and Cl -1.

Thermal expansion and heat capacity of polymorph S12, from harmonic phonons in the learned potential
| At 300 K | Value | Error bar | The bar covers |
| --- | --- | --- | --- |
| Volume expansion, first order (10⁻⁶/K) | 46.1 | ±147.5 | supercell, mesh and strain; the two theories |
| Grüneisen parameter, αBV/Cv | 0.65 | ±2.08 | supercell, mesh and strain; the two theories |
| Cp (J/(K mol of atoms)) | 24.04 | ±1.52 | supercell, mesh and strain; the expansion's bar |
| Vibrational entropy (J/(K mol of atoms)) | 40.37 | ±0.22 | supercell, mesh and strain |
| Static bulk modulus (GPa) | 20.9 | ±0.4 | supercell, mesh and strain |
| Cp (J/(g K)) | 0.287 | ±0.018 | supercell, mesh and strain; the expansion's bar |
| Debye temperature of the hot limit, from the mean square frequency (K) | 334 | not calculated | nothing |

Linear expansion of S12 at 300 K, to first order (10⁻⁶/K)
| Run | Along a | Along b | Along c | Least principal value | Middle | Greatest |
| --- | --- | --- | --- | --- | --- | --- |
| Main | 53.4 | −29.2 | 20.6 | −29.2 | 20.5 | 54.9 |
| Repeated with other settings | −15.3 | 77.8 | 8.3 | −36.7 | 41.5 | 77.8 |

Against temperature
| T (K) | Volume expansion, first order (10⁻⁶/K) | Volume expansion, quasi-harmonic over volume (10⁻⁶/K) | Cp, first order (J/(g K)) | Bulk modulus, quasi-harmonic over volume (GPa) |
| --- | --- | --- | --- | --- |
| 100 | 34.7 | 93.3 | 0.205 | 17.6 |
| 200 | 43.7 | none | 0.267 | none |
| 300 | 46.1 | none | 0.287 | none |
| 400 | 47.1 | none | 0.297 | none |

Sources of the error bar on the first-order volume expansion of S12, added in quadrature
| Source | Arithmetic | Change (10⁻⁶/K) |
| --- | --- | --- |
| supercell, mesh and strain | 82.58 − 46.14 | 36.44 |
| the two theories | (112.30 − 40.82) × 300/150 | 142.96 |

Limits and warnings
No bar covers anharmonicity beyond the quasi-harmonic level or the functional's error.
The two runs' linear values differ by over half of their range, so the anisotropy isn't resolved.
Even at 100 K the two routes give 34.7 and 93.3 × 10⁻⁶/K for S12, so their difference may be partly numerical.
In S12 58% of the rms force at 600 K isn't harmonic, so its values at that temperature and above are rough.
For Pb in S12 50% of the rms force isn't harmonic at 300 K, so that element's motion is rough from there.
No separate long-range electric term is added to the phonons, so the splitting of longitudinal from transverse optical modes is missing at Γ and rough near it.
Values above room temperature assume that the phase survives.

Wall time and hardware
The relaxation and the phonons at rest, under strain and at each volume, with their tests, in the learned potential, for S12 (28 atoms in the cell): 25 s on one H100 and 20 CPU cores, both shared with up to five other calculations.


